# A search for the first reaction for F1-1: Na15TaVSbO15

Its self-consistent runs, the preliminary ones and those for corrections included. Energies and band edges depend on the cutoff and k-points, and different programs and functionals share no zero
| Program | Functional | Cutoff (eV) | Cell | Å³/atom | k-points | Energy (eV) | Pressure (GPa) | Largest force (eV/Å) |
| --- | --- | --- | --- | --- | --- | --- | --- | --- |
| VASP | r2scan+rvv10 (spin) | 500 | Na2O1 | 13.767 | 10 | −16.54426 |  | 0.0000 |
| VASP | r2scan+rvv10 | 600 | Na2O1 | 13.576 | 8 | −16.54384 | −0.016 | 0.0000 |
| VASP | r2scan+rvv10 | 600 | Na2O1 | 13.576 | 29 | −16.54560 | 0.182 | 0.0000 |
| VASP | r2scan+rvv10 (spin) | 500 | Na10Sb2O10 | 13.787 | 8 | −179.69663 |  | 0.0956 |
| VASP | r2scan+rvv10 | 600 | Na10Sb2O10 | 13.542 | 6 | −179.70047 | 0.100 | 0.0155 |
| VASP | r2scan+rvv10 | 600 | Na10Sb2O10 | 13.542 | 22 | −179.70322 | 0.138 | 0.0232 |
| VASP | r2scan+rvv10 (spin) | 500 | Na12Ta4O16 | 12.094 | 8 | −416.73594 |  | 0.1168 |
| VASP | r2scan+rvv10 | 600 | Na12Ta4O16 | 11.899 | 6 | −416.77790 | −0.014 | 0.0225 |
| VASP | r2scan+rvv10 | 600 | Na12Ta4O16 | 11.899 | 24 | −416.77931 | −0.016 | 0.0216 |
| VASP | r2scan+rvv10 (spin) | 500 | Na20V4O20 | 14.091 | 5 | −337.13320 |  | 0.4589 |
| VASP | r2scan+rvv10 | 600 | Na20V4O20 | 13.364 | 4 | −337.52496 | 0.076 | 0.0226 |
| VASP | r2scan+rvv10 | 600 | Na20V4O20 | 13.364 | 15 | −337.52640 | 0.158 | 0.0213 |
| VASP | r2scan+rvv10 | 600 | O1H2 | 650.000 | 1 | −15.06425 | −0.002 | 0.0013 |
| VASP | r2scan+rvv10 | 600 | O1H2 | 650.000 | 1 | −15.06426 | −0.002 | 0.0012 |
| VASP | r2scan+rvv10 (spin) | 500 | H24O12 | 7.553 | 6 | −189.25167 |  | 0.1471 |
| VASP | r2scan+rvv10 | 600 | H24O12 | 7.623 | 6 | −189.36414 | 0.038 | 0.0126 |
| VASP | r2scan+rvv10 | 600 | H24O12 | 7.623 | 16 | −189.36403 | −0.232 | 0.0126 |
| VASP | r2scan+rvv10 (spin) | 500 | H24O12 | 7.799 | 6 | −189.14530 |  | 0.1302 |
| VASP | r2scan+rvv10 | 600 | H24O12 | 7.701 | 6 | −189.29031 | 0.011 | 0.0062 |
| VASP | r2scan+rvv10 | 600 | H24O12 | 7.701 | 18 | −189.29003 | −0.193 | 0.0065 |
| VASP | r2scan+rvv10 (spin) | 500 | H8O4 | 6.227 | 12 | −63.04217 |  | 0.1829 |
| VASP | r2scan+rvv10 | 600 | H8O4 | 6.065 | 12 | −63.09342 | 0.128 | 0.0228 |
| VASP | r2scan+rvv10 | 600 | H8O4 | 6.065 | 40 | −63.09322 | −0.156 | 0.0229 |
| VASP | r2scan+rvv10 (spin) | 500 | Na4H4O4 | 9.516 | 16 | −67.56672 |  | 0.1067 |
| VASP | r2scan+rvv10 | 600 | Na4H4O4 | 9.216 | 12 | −67.60481 | −0.010 | 0.0115 |
| VASP | r2scan+rvv10 | 600 | Na4H4O4 | 9.216 | 45 | −67.60403 | −0.016 | 0.0128 |
| VASP | r2scan+rvv10 (spin) | 500 | Na6Sb2O8 | 12.112 | 14 | −146.60357 |  | 0.0642 |
| VASP | r2scan+rvv10 | 600 | Na6Sb2O8 | 11.930 | 8 | −146.61777 | −0.011 | 0.0167 |
| VASP | r2scan+rvv10 | 600 | Na6Sb2O8 | 11.930 | 40 | −146.62028 | −0.017 | 0.0120 |
| VASP | r2scan+rvv10 (spin) | 500 | Na5Sb1O5 | 12.900 | 13 | −89.80370 |  | 0.0378 |
| VASP | r2scan+rvv10 | 600 | Na5Sb1O5 | 12.758 | 12 | −89.80881 | −0.007 | 0.0055 |
| VASP | r2scan+rvv10 | 600 | Na5Sb1O5 | 12.758 | 53 | −89.81006 | 0.115 | 0.0053 |
| VASP | r2scan+rvv10 (spin) | 500 | Na16V4H4O20 | 12.986 | 6 | −338.41975 |  | 0.4262 |
| VASP | r2scan+rvv10 | 600 | Na16V4H4O20 | 12.118 | 5 | −338.95368 | −0.028 | 0.0137 |
| VASP | r2scan+rvv10 | 600 | Na16V4H4O20 | 12.118 | 16 | −338.95279 | 0.044 | 0.0140 |
| VASP | r2scan+rvv10 (spin) | 500 | Na7O6Sb1 | 12.948 | 14 | −106.20774 |  | 0.1420 |
| VASP | r2scan+rvv10 | 600 | Na7O6Sb1 | 12.883 | 14 | −106.23180 | 0.030 | 0.0169 |
| VASP | r2scan+rvv10 | 600 | Na7O6Sb1 | 12.883 | 63 | −106.23288 | 0.159 | 0.0160 |
| VASP | r2scan+rvv10 (spin) | 500 | Na6V2O8 | 14.635 | 10 | −135.35371 |  | 0.3626 |
| VASP | r2scan+rvv10 | 600 | Na6V2O8 | 14.400 | 8 | −135.41497 | −0.027 | 0.0154 |
| VASP | r2scan+rvv10 | 600 | Na6V2O8 | 14.400 | 26 | −135.41459 | 0.075 | 0.0152 |
